# Phonons of F3-1 in DFT: K3AgSe2O6

Calculated with VASP (r²SCAN+rVV10) and phonopy.

## The displacements

| Run | Atom | Displacement (Å) | Energy above the undisplaced cell (meV) | Restoring force over displacement (eV/Å²) | Electronic steps |
| --- | --- | --- | --- | --- | --- |
| 1 | O 1 | 0.0145 −0.0138 −0.0001 | 0.87 | 5.823 | 10 |
| 2 | O 1 | 0.0145 0.0138 −0.0001 | 1.59 | 5.913 | 10 |
| 3 | O 1 | −0.0044 0.0000 0.0195 | 4.36 | 23.786 | 10 |
| 4 | O 5 | 0.0145 −0.0138 −0.0001 | 1.29 | 5.052 | 10 |
| 5 | O 5 | 0.0145 0.0138 −0.0001 | 5.97 | 28.174 | 10 |
| 6 | O 5 | −0.0044 0.0000 0.0195 | −0.06 | 7.381 | 10 |
| 7 | O 21 | 0.0145 −0.0138 −0.0001 | 4.92 | 29.597 | 10 |
| 8 | O 21 | 0.0145 0.0138 −0.0001 | 0.22 | 5.227 | 10 |
| 9 | O 21 | −0.0044 0.0000 0.0195 | 2.83 | 8.919 | 10 |
| 10 | K 49 | 0.0145 −0.0138 −0.0001 | 0.78 | 3.767 | 10 |
| 11 | K 49 | −0.0044 0.0000 0.0195 | 0.77 | 3.869 | 10 |
| 12 | K 57 | 0.0145 −0.0138 −0.0001 | 0.60 | 3.159 | 10 |
| 13 | K 57 | 0.0145 0.0138 −0.0001 | 0.58 | 2.682 | 10 |
| 14 | K 57 | −0.0044 0.0000 0.0195 | 0.40 | 2.436 | 10 |
| 15 | Se 73 | 0.0145 −0.0138 −0.0001 | 8.19 | 36.021 | 10 |
| 16 | Se 73 | 0.0145 0.0138 −0.0001 | 8.84 | 35.848 | 10 |
| 17 | Se 73 | −0.0044 0.0000 0.0195 | 4.96 | 32.494 | 10 |
| 18 | Ag 89 | 0.0145 −0.0138 −0.0001 | 0.19 | 2.603 | 10 |
| 19 | Ag 89 | −0.0044 0.0000 0.0195 | 1.44 | 7.251 | 10 |
| 20 | O 1 | −0.0145 0.0138 0.0001 | 1.46 | 5.791 | 10 |
| 21 | O 1 | −0.0145 −0.0138 0.0001 | 0.80 | 6.046 | 10 |
| 22 | O 1 | 0.0044 0.0000 −0.0195 | 4.69 | 21.446 | 10 |
| 23 | O 5 | −0.0145 0.0138 0.0001 | 0.75 | 5.180 | 10 |
| 24 | O 5 | −0.0145 −0.0138 0.0001 | 4.64 | 24.919 | 10 |
| 25 | O 5 | 0.0044 0.0000 −0.0195 | 2.93 | 6.976 | 10 |
| 26 | O 21 | −0.0145 0.0138 0.0001 | 6.26 | 26.369 | 10 |
| 27 | O 21 | −0.0145 −0.0138 0.0001 | 1.88 | 5.235 | 10 |
| 28 | O 21 | 0.0044 0.0000 −0.0195 | 0.73 | 8.888 | 10 |
| 29 | K 49 | −0.0145 0.0138 0.0001 | 0.74 | 3.830 | 10 |
| 30 | K 57 | −0.0145 0.0138 0.0001 | 0.66 | 3.147 | 10 |
| 31 | K 57 | −0.0145 −0.0138 0.0001 | 0.49 | 2.684 | 10 |
| 32 | K 57 | 0.0044 0.0000 −0.0195 | 0.56 | 2.379 | 10 |
| 33 | Se 73 | −0.0145 0.0138 0.0001 | 5.51 | 32.555 | 10 |
| 34 | Se 73 | −0.0145 −0.0138 0.0001 | 6.19 | 39.365 | 10 |
| 35 | Se 73 | 0.0044 0.0000 −0.0195 | 8.53 | 34.992 | 10 |
| 36 | Ag 89 | −0.0145 0.0138 0.0001 | 0.82 | 2.447 | 10 |
| 37 | K 49 | 0.0044 0.0000 −0.0195 | 0.77 | 3.871 | 10 |
| 38 | Ag 89 | 0.0044 0.0000 −0.0195 | 1.44 | 7.247 | 10 |

## The run that the report quotes

```
DAV:   4    -0.981223814354E+03    0.43986E-02   -0.30705E-02  1496   0.569E-01    0.472E-01
DAV:   5    -0.981223710336E+03    0.10402E-03   -0.67631E-03  1600   0.376E-01    0.451E-01
DAV:   6    -0.981223864960E+03   -0.15462E-03   -0.21907E-03  1672   0.136E-01    0.255E-01
DAV:   7    -0.981223766571E+03    0.98389E-04   -0.38100E-04  1512   0.989E-02    0.131E-01
DAV:   8    -0.981223801202E+03   -0.34631E-04   -0.19295E-04  1472   0.455E-02    0.184E-02
DAV:   9    -0.981223806012E+03   -0.48101E-05   -0.50563E-05  1384   0.258E-02    0.936E-03
DAV:  10    -0.981223805570E+03    0.44210E-06   -0.46173E-06   728   0.120E-02
   1 F= -.98122381E+03 E0= -.98122381E+03  d E =-.128784E-11
```

```
  FREE ENERGIE OF THE ION-ELECTRON SYSTEM (eV)
  ---------------------------------------------------
  free  energy   TOTEN  =      -981.22380557 eV

  energy  without entropy=     -981.22380557  energy(sigma->0) =     -981.22380557
 POSITION                                       TOTAL-FORCE (eV/Angst)
 -----------------------------------------------------------------------------------
      2.99731     -1.10962     11.76964        -0.003717     -0.025264      0.019522
      6.78780     -4.73469     11.75520        -0.003348     -0.025346      0.018224
      6.78780      2.51545     11.75520        -0.002633     -0.024323      0.018934
     10.57829     -1.10962     11.74076        -0.002839     -0.024823      0.018140
      3.43956      3.36912      1.57748        -0.025592     -0.010885      0.078533
      7.23005     -0.25595      1.56304        -0.029094     -0.007159      0.076674
      7.23005      6.99419      1.56304        -0.023685     -0.005032      0.073578
     11.02054      3.36912      1.54860        -0.024614     -0.005490      0.073081
      1.75039     -3.36912      9.07860        -0.025439      0.005059      0.072682
      5.54088     -6.99419      9.06416        -0.026593      0.006881      0.072310
      5.54088      0.25595      9.06416        -0.014108      0.000022      0.079204
      9.33137     -3.36912      9.04972        -0.027666      0.009390      0.072922
     -0.48384     -1.10962     10.70483         0.003231     -0.025492     -0.013497
      3.30666     -4.73469     10.69040         0.003767     -0.026021     -0.013027
      3.30666      2.51545     10.69040         0.003206     -0.024031     -0.011312
      7.09715     -1.10962     10.67596         0.006562     -0.028437     -0.010757
      1.20533      1.10962      3.20372         0.009270      0.027622     -0.011762
      4.99583     -2.51545      3.18928         0.004355      0.028354     -0.013294
      4.99583      4.73469      3.18928         0.002360      0.019870     -0.014041
      8.78632      1.10962      3.17484         0.000645      0.025835     -0.014503
      1.90439      0.28716     13.76457         0.056417     -0.000048     -0.037535
      5.69488     -3.33791     13.75013         0.057717     -0.001281     -0.038217
      5.69488      3.91223     13.75013         0.056995     -0.000649     -0.038379
      9.48537      0.28716     13.73569         0.057675     -0.001340     -0.038539
      2.45226      3.36912      5.89476         0.026998     -0.005934     -0.079291
      6.24275     -0.25595      5.88032         0.120690     -0.087667     -0.158624
      6.24275      6.99419      5.88032         0.024065     -0.006371     -0.074379
     10.03324      3.36912      5.86588         0.024084     -0.007998     -0.074889
      4.68648      1.10962      4.26852        -0.037839      0.042162     -0.461044
      8.47697     -2.51545      4.25409        -0.002119      0.024185      0.012187
      8.47697      4.73469      4.25409        -0.005303      0.024409      0.007758
     12.26746      1.10962      4.23965        -0.003819      0.025196      0.012167
      0.60908      0.28716      8.70990        -0.061880     -0.002796      0.041344
      4.39958     -3.33791      8.69547        -0.058810     -0.005187      0.041194
      4.39958      3.91223      8.69547        -0.058339      0.001678      0.041552
      8.19007      0.28716      8.68103        -0.053113     -0.000561      0.038420
      0.76308     -3.36912     13.39588         0.025776      0.006707     -0.070492
      4.55358     -6.99419     13.38144         0.025780      0.006499     -0.070422
      4.55358      0.25595     13.38144         0.024960      0.006306     -0.069617
      8.34407     -3.36912     13.36700         0.025419      0.006087     -0.069417
      3.59356     -0.28716      6.26345         0.164577      0.081362     -0.133684
      7.38405     -3.91223      6.24902         0.061159      0.004964     -0.042367
      7.38405      3.33791      6.24902         0.060029      0.001720     -0.045895
     11.17454     -0.28716      6.23458         0.057767      0.001773     -0.042067
      2.29825     -0.28716      1.20879        -0.057360      0.003001      0.041968
      6.08875     -3.91223      1.19435        -0.058284      0.002373      0.041449
      6.08875      3.33791      1.19435        -0.059637      0.000848      0.043890
      9.87924     -0.28716      1.17991        -0.059717      0.002302      0.041673
      1.25674      0.90925     11.23724         0.000888      0.000996     -0.001706
      5.04723     -2.71582     11.22280        -0.000040      0.002140     -0.001741
      5.04723      4.53432     11.22280        -0.000037      0.000555     -0.001409
      8.83772      0.90925     11.20836        -0.000796      0.000957     -0.001435
      2.94591     -0.90925      3.73612        -0.010957     -0.011905     -0.000388
      6.73640     -4.53432      3.72168        -0.001041     -0.001518      0.001305
      6.73640      2.71582      3.72168         0.011061      0.009475     -0.003095
     10.52689     -0.90925      3.70724         0.000047      0.000097      0.001184
      1.13210      0.90990      6.14443         0.005988     -0.006285      0.009740
      4.92259     -2.71517      6.12999        -0.004607      0.001276      0.009929
      4.92259      4.53497      6.12999         0.000272     -0.004330      0.010344
      8.71308      0.90990      6.11555         0.001382     -0.001937      0.008688
     -0.55707     -0.90990     13.64555        -0.000173      0.002697      0.003121
      3.23342     -4.53497     13.63111        -0.000398      0.003183      0.003297
      3.23342      2.71517     13.63111         0.000216      0.002751      0.002334
      7.02391     -0.90990     13.61667        -0.000425      0.003275      0.002613
      4.75971      0.90990      1.32781         0.000499     -0.004708     -0.013223
      8.55021     -2.71517      1.31337        -0.000644     -0.002840     -0.006322
      8.55021      4.53497      1.31337         0.001119     -0.002767     -0.005798
     12.34070      0.90990      1.29893         0.000212     -0.002477     -0.005499
      3.07054     -0.90990      8.82893         0.007001      0.009312     -0.016033
      6.86104     -4.53497      8.81449         0.000491      0.003206     -0.004480
      6.86104      2.71517      8.81449        -0.002922      0.000095     -0.007204
     10.65153     -0.90990      8.80005         0.000032      0.002761     -0.004053
      4.88452      0.77845      5.92683        -0.274334     -0.031849      0.738991
      8.67062     -2.84662      5.93190        -0.092857     -0.020783      0.064027
      8.67062      4.40352      5.93190        -0.089338     -0.014022      0.070138
     12.46111      0.77845      5.91746        -0.091349     -0.016464      0.065681
      3.19096     -0.77845     13.44746        -0.090794      0.013864      0.058330
      6.98145     -4.40352     13.43302        -0.092100      0.014849      0.058634
      6.98145      2.84662     13.43302        -0.091828      0.014225      0.058715
     10.77194     -0.77845     13.41858        -0.092220      0.014870      0.059068
      1.01169      0.77845      1.52590         0.089896     -0.017446     -0.067944
      4.80218     -2.84662      1.51146         0.091377     -0.017258     -0.066394
      4.80218      4.40352      1.51146         0.094292     -0.013261     -0.065714
      8.59267      0.77845      1.49703         0.095819     -0.015370     -0.064983
     -0.67749     -0.77845      9.02702         0.095099      0.016792     -0.063719
      3.11301     -4.40352      9.01258         0.092963      0.018095     -0.064112
      3.11301      2.84662      9.01258         0.095349      0.009783     -0.068014
      6.90350     -0.77845      8.99814         0.075408      0.025615     -0.062954
      2.94591      2.77284      3.73612        -0.019180     -0.006826     -0.004220
      6.73640     -0.85223      3.72168         0.017149     -0.040017     -0.011618
      6.73640      6.39791      3.72168         0.000840     -0.022845      0.001989
     10.52689      2.77284      3.70724         0.000449     -0.022937      0.001732
      1.25674     -2.77284     11.23724         0.000162      0.023788     -0.001186
      5.04723     -6.39791     11.22280        -0.000158      0.023853     -0.001065
      5.04723      0.85223     11.22280         0.000590      0.022614     -0.004029
      8.83772     -2.77284     11.20836        -0.000359      0.024251     -0.001878
 -----------------------------------------------------------------------------------
    total drift:                               -0.000003      0.000119     -0.000203
```

## Frequencies at the wave vectors that the supercell holds, in THz

(0.000, 0.500, 0.000): 1.20 1.27 1.44 1.53 1.57 1.59 1.71 1.79 1.98 2.05 2.15 2.27 2.39 2.57 2.95 3.13 3.23 3.27 3.36 3.60 3.62 3.77 3.90 3.93 3.95 4.22 4.27 4.27 4.33 4.53 4.61 4.74 4.88 5.18 5.24 5.39 5.41 5.42 5.58 5.80 5.82 6.10 6.62 6.69 7.07 7.08 7.37 7.39 11.12 11.13 11.18 11.38 11.58 11.71 11.77 11.78 12.94 13.00 13.07 13.23 20.45 20.73 21.29 21.58 21.84 22.16 22.42 22.64 23.48 23.70 23.84 24.03

(0.500, 0.500, 0.000): 1.51 1.60 1.63 1.77 1.77 1.80 1.89 2.11 2.20 2.27 2.38 2.46 2.74 2.91 2.94 2.95 3.13 3.16 3.35 3.49 3.52 3.53 3.78 3.83 4.12 4.23 4.28 4.38 4.64 4.66 4.81 4.82 4.97 5.00 5.07 5.13 5.17 5.18 5.28 5.61 5.63 5.76 6.59 6.73 6.74 6.81 7.02 7.03 11.22 11.31 11.31 11.48 11.52 11.52 12.17 12.22 12.90 12.91 13.20 13.21 20.83 21.10 21.21 21.42 21.96 21.96 22.18 22.29 23.79 23.82 23.83 23.86

Further known sources of error: the mesh of k-points or wave vectors.
